# Phonons of EuNbO4 in DFT: Eu3Nb4CrO16

Calculated with VASP (r²SCAN+rVV10) and phonopy.

## The displacements

| Run | Atom | Displacement (Å) | Energy above the undisplaced cell (meV) | Restoring force over displacement (eV/Å²) | Electronic steps |
| --- | --- | --- | --- | --- | --- |
| 1 | O 1 | −0.0131 0.0000 0.0151 | 2.78 | 13.462 | 39 |
| 2 | O 1 | 0.0077 −0.0108 0.0150 | 2.14 | 10.261 | 39 |
| 3 | O 1 | 0.0077 0.0108 0.0150 | 1.90 | 9.013 | 39 |
| 4 | O 25 | −0.0131 0.0000 0.0151 | 2.81 | 12.908 | 37 |
| 5 | O 25 | 0.0077 −0.0108 0.0150 | 4.08 | 19.385 | 38 |
| 6 | O 25 | 0.0077 0.0108 0.0150 | 2.41 | 11.908 | 41 |
| 7 | Nb 49 | 0.0077 −0.0108 0.0150 | 6.77 | 32.998 | 40 |
| 8 | Nb 49 | −0.0131 0.0000 0.0151 | 7.49 | 36.961 | 44 |
| 9 | Eu 61 | 0.0077 −0.0108 0.0150 | 2.75 | 13.236 | 39 |
| 10 | Eu 61 | −0.0131 0.0000 0.0151 | 2.60 | 12.542 | 42 |
| 11 | O 1 | 0.0131 0.0000 −0.0151 | 2.86 | 13.826 | 38 |
| 12 | O 1 | −0.0077 0.0108 −0.0150 | 2.13 | 10.203 | 38 |
| 13 | O 1 | −0.0077 −0.0108 −0.0150 | 1.83 | 8.786 | 42 |
| 14 | O 25 | 0.0131 0.0000 −0.0151 | 2.66 | 13.051 | 40 |
| 15 | O 25 | −0.0077 0.0108 −0.0150 | 4.12 | 20.788 | 39 |
| 16 | O 25 | −0.0077 −0.0108 −0.0150 | 2.51 | 11.769 | 38 |
| 17 | Nb 49 | −0.0077 0.0108 −0.0150 | 6.93 | 34.681 | 41 |
| 18 | Eu 61 | −0.0077 0.0108 −0.0150 | 2.77 | 13.377 | 38 |
| 19 | Nb 49 | 0.0131 0.0000 −0.0151 | 7.47 | 36.974 | 39 |
| 20 | Eu 61 | 0.0131 0.0000 −0.0151 | 2.61 | 12.580 | 38 |

## The run that the report quotes

```
DAV:  33    -0.128796331222E+04   -0.34126E-04   -0.43437E-06 11340   0.211E-02    0.139E-01
DAV:  34    -0.128796338294E+04   -0.70722E-04   -0.26477E-05 20120   0.528E-02    0.704E-02
DAV:  35    -0.128796343817E+04   -0.55228E-04   -0.25756E-05 18752   0.430E-02    0.158E-01
DAV:  36    -0.128796346124E+04   -0.23067E-04   -0.11366E-05 14400   0.247E-02    0.165E-01
DAV:  37    -0.128796347987E+04   -0.18638E-04   -0.58182E-06 12344   0.331E-02    0.105E-01
DAV:  38    -0.128796348783E+04   -0.79568E-05   -0.11544E-05 14736   0.233E-02    0.682E-02
DAV:  39    -0.128796348917E+04   -0.13401E-05   -0.41158E-06 11288   0.180E-02
   1 F= -.12879635E+04 E0= -.12879635E+04  d E =-.171441E-40  mag=    72.0000
```

```
  FREE ENERGIE OF THE ION-ELECTRON SYSTEM (eV)
  ---------------------------------------------------
  free  energy   TOTEN  =     -1287.96348917 eV

  energy  without entropy=    -1287.96348917  energy(sigma->0) =    -1287.96348917
 POSITION                                       TOTAL-FORCE (eV/Angst)
 -----------------------------------------------------------------------------------
     -1.44791      2.32968     16.69349        -0.002346      0.005491      0.003928
      1.91808      2.32968     12.82664        -0.002040     -0.011013     -0.011407
      1.51602      2.32968      5.12949         0.006805     -0.020379     -0.003251
     -1.84997      2.32968      8.99634        -0.022827      0.014472      0.007585
      1.71705     -3.19294      8.97806         0.030720     -0.026820     -0.002414
     -1.64894     -3.19294     12.84492        -0.019706      0.010939      0.007738
      4.73914      2.32968     12.16168         0.034204      0.027546     -0.002163
      1.37315      2.32968     16.02853        -0.016799     -0.010909      0.007709
      0.97109      2.32968      8.33138         0.009488      0.020071     -0.003205
     -2.39491      2.32968     12.19824        -0.019973     -0.014586      0.007678
      1.17212     -3.19294     12.17996         0.000614     -0.005451      0.003915
     -2.19388     -3.19294     16.04681         0.000930      0.010989     -0.011403
      2.65409     -2.32968      6.39796         0.196474     -0.146279     -0.067167
     -0.71191     -2.32968     10.26481        -0.014625      0.005135      0.012884
      2.85512      3.19294     10.24653         0.009280      0.003302      0.003153
     -0.51088      3.19294     14.11339        -0.012852      0.000630     -0.000848
      3.05615     -2.32968     14.09511         0.001726      0.001562     -0.004986
     -0.30985     -2.32968     17.96196         0.000228     -0.001913      0.002343
     -3.53296     -2.32968     10.92977        -0.017602     -0.005015      0.012904
     -0.16697     -2.32968      7.06292         0.179238      0.132602     -0.065190
      3.40005      3.19294      7.04464        -0.001263     -0.001609     -0.005082
      0.03406      3.19294     10.91149        -0.002805      0.001829      0.002333
      3.60108     -2.32968     10.89321         0.006331     -0.003247      0.003070
      0.23509     -2.32968     14.76007        -0.015772     -0.000650     -0.000849
      0.17364      0.34054     18.08444         0.001300      0.006891      0.006404
      3.53964      0.34054     14.21758         0.001652     -0.004414     -0.009883
      3.13758      0.34054      6.52043        -0.021713     -0.038016     -0.010565
     -0.22842      0.34054     10.38729        -0.006486      0.004462      0.019247
     -0.63047      0.34054      2.69014         0.011291      0.001048      0.009448
     -3.99647      0.34054      6.55699        -0.006035      0.010786     -0.004941
      3.51964      0.34054     18.46789        -0.002955      0.004979      0.008987
      6.88563      0.34054     14.60103        -0.002587      0.016344     -0.007179
     -0.24841      0.34054     14.63759        -0.010340      0.001063     -0.002423
      3.11758      0.34054     10.77074         0.007070      0.010857      0.012205
     -4.01646      0.34054     10.80730        -0.010734      0.007497      0.022136
     -0.65047      0.34054      6.94044        -0.025707      0.048921     -0.007763
      1.03253     -0.34054      5.00701         0.015076      0.044004     -0.147625
     -2.33346     -0.34054      8.87387        -0.012646     -0.007714      0.019113
      5.20264     -0.34054     16.53446         0.003003     -0.008445      0.002487
      1.83665     -0.34054     20.40131        -0.006614     -0.002166     -0.000434
      1.43459     -0.34054     12.70416        -0.002249     -0.005013      0.008061
     -1.93140     -0.34054     16.57102         0.000458     -0.009497     -0.006075
     -2.31346     -0.34054      4.62356         0.004684     -0.002436     -0.008619
     -5.67946     -0.34054      8.49042         0.002025     -0.006803      0.005516
      1.85665     -0.34054     16.15101        -0.002421     -0.009822     -0.003086
      5.22264     -0.34054     12.28415         0.007201     -0.003472     -0.000156
     -1.91141     -0.34054     12.32071        -0.008581     -0.004132      0.016545
      1.45459     -0.34054      8.45386         0.021619     -0.050313     -0.138341
      1.25668     -1.17280      6.71535        -0.490992      0.010213      0.552995
     -2.12244     -1.17280     10.59729         0.037679      0.002651     -0.036897
      1.44459      4.34982     10.57901        -0.006669      0.000257     -0.002735
     -1.92141      4.34982     14.44586         0.011035     -0.003128     -0.000936
      1.64561     -1.17280     14.42758         0.010972      0.008567     -0.000881
      5.01161     -1.17280     10.56073        -0.006792      0.005228     -0.002748
     -0.03738      1.17280     16.36102         0.015905      0.006292     -0.003632
      3.32861      1.17280     12.49416        -0.028497     -0.004597      0.021401
     -3.80543      1.17280     12.53072         0.043715      0.064756     -0.059300
     -0.43944      1.17280      8.66387         0.043305     -0.068723     -0.058019
      3.12758     -4.34982      8.64559        -0.028169     -0.001125      0.021317
     -0.23841     -4.34982     12.51244         0.015901     -0.011674     -0.003624
      1.04253     -1.41984      2.88186        -0.008422     -0.017594     -0.049991
     -2.32347     -1.41984      6.74871         0.070540     -0.002989      0.014184
      5.21264     -1.41984     14.40930        -0.007708     -0.000866      0.010973
      1.84664     -1.41984     18.27616         0.005642     -0.000887     -0.010510
      1.44459     -1.41984     10.57901        -0.008122      0.015509     -0.049382
     -1.92141     -1.41984     14.44586         0.071373      0.000760      0.014567
      0.16365      1.41984     20.20959         0.009400     -0.043061     -0.030353
      3.52964      1.41984     16.34274         0.009246      0.044901     -0.030276
      3.12758      1.41984      8.64559        -0.034397     -0.019448      0.018180
     -0.23841      1.41984     12.51244         0.013047      0.000559     -0.006292
     -0.64047      1.41984      4.81529        -0.034615      0.021541      0.017977
     -4.00646      1.41984      8.68215         0.012884      0.001554     -0.006350
 -----------------------------------------------------------------------------------
    total drift:                               -0.000583     -0.000048      0.000799
```

## Frequencies at the wave vectors that the supercell holds, in THz

(0.000, 0.333, −0.333): 2.51 2.75 3.21 3.28 3.50 4.16 4.64 4.83 4.86 4.92 5.29 6.10 6.21 6.79 7.16 7.76 8.05 9.25 9.32 10.07 11.25 12.00 12.19 12.24 12.62 13.09 13.56 14.34 17.48 18.06 18.93 19.11 21.28 21.83 23.70 24.07

(0.500, 0.167, 0.333): 2.71 3.00 3.09 3.42 3.62 4.09 4.68 4.70 5.47 5.77 6.10 6.29 6.52 6.60 7.28 7.50 8.94 9.82 9.85 10.47 10.73 11.08 11.76 12.56 12.94 13.12 13.47 14.29 17.10 18.00 19.04 19.22 19.60 22.64 24.07 24.08

(0.500, 0.500, 0.000): 2.83 2.83 3.40 3.40 3.65 3.65 4.41 4.41 6.06 6.06 6.42 6.42 6.87 6.87 7.94 7.94 9.45 9.45 9.80 9.80 10.96 10.96 11.40 11.40 13.07 13.07 13.78 13.78 17.63 17.63 19.29 19.29 21.15 21.15 23.70 23.70

Further known sources of error: the electrons' incomplete convergence; the phonons' missing dipole–dipole term.
